# Searches of neighbouring compositions: LiLaYGe3Se9Cl

DFT here is VASP in r²SCAN+rVV10. “The potential” is a learned interatomic potential.

YGeSe3Cl, as DFT relaxed it:
Pnma; a 12.104, b 3.821, c 13.462, α 90.0, β 90.0, γ 90.0
Y 4c 0.168 0.750 0.597
Ge 4c 0.114 0.750 0.248
Se 4c 0.932 0.750 0.857
Se 4c 0.805 0.750 0.242
Se 4c 0.522 0.750 0.098
Cl 4c 0.241 0.750 0.987
Y has 8 Se/Cl at 2.66–3.26 Å; Ge has 4 Se at 2.32–2.44 Å.

The relaxation of YGeSe3Cl on the coarser k-mesh, printed by the script:
step   energy/eV  volume/Å³  force/(eV/Å)  pressure/GPa  cycles
   1  -359.41953    606.514        0.1088         1.302      12
   2  -359.46416    618.723        0.0996         0.632      11
   3   -359.4833    622.657        0.0132           0.1      10

VASP's OSZICAR for YGeSe3Cl, on the final 6×2×2 k-mesh:
       N       E                     dE             d eps       ncg     rms          rms(c)
DAV:   1    -0.359721838049E+03   -0.35972E+03   -0.50857E+00  5616   0.126E+01    0.251E+00
DAV:   2    -0.359656280800E+03    0.65557E-01   -0.32636E-01  6504   0.367E+00    0.135E+00
DAV:   3    -0.359647709220E+03    0.85716E-02   -0.88575E-02  6752   0.138E+00    0.127E+00
DAV:   4    -0.359648790617E+03   -0.10814E-02   -0.70132E-03  6832   0.360E-01    0.116E+00
DAV:   5    -0.359649591162E+03   -0.80054E-03   -0.41842E-03  5800   0.332E-01    0.251E-01
DAV:   6    -0.359649091043E+03    0.50012E-03   -0.11888E-03  6376   0.209E-01    0.245E-01
DAV:   7    -0.359649063910E+03    0.27133E-04   -0.22965E-04  6920   0.522E-02    0.188E-01
DAV:   8    -0.359649068159E+03   -0.42492E-05   -0.15424E-05  3536   0.121E-02
   1 F= -.35964907E+03 E0= -.35964907E+03  d E =-.407406E-21

LiLaY2GeSe7, as DFT relaxed it:
P21; a 10.116, b 6.220, c 10.388, α 90.0, β 118.7, γ 90.0
Li 2a 0.498 0.316 0.498
La 2a 0.292 0.102 0.136
Y 2a 0.655 0.611 0.296
Y 2a 0.860 0.112 0.644
Ge 2a 0.834 0.189 0.176
Se 2a 0.748 0.545 0.600
Se 2a 0.615 0.040 0.363
Se 2a 0.645 0.061 0.753
Se 2a 0.017 0.846 0.918
Se 2a 0.932 0.348 0.411
Se 2a 0.589 0.337 0.042
Se 2a 0.840 0.812 0.176
Li has 6 Se at 2.63–2.82 Å; La has 8 Se at 2.98–3.52 Å; Y has 6 or 7 Se at 2.81–3.21 Å; Ge has 4 Se at 2.34–2.37 Å.

The relaxation of LiLaY2GeSe7 on the coarser k-mesh, printed by the script:
step   energy/eV  volume/Å³  force/(eV/Å)  pressure/GPa  cycles
   1  -412.56687    561.305        0.0692         1.339      11
   2  -412.61467    572.601        0.0766         0.314      15
   3  -412.62413    574.603        0.0318        -0.062      14
   4  -412.62524    573.533        0.0135          0.06      13

VASP's OSZICAR for LiLaY2GeSe7, on the final 4×3×3 k-mesh:
       N       E                     dE             d eps       ncg     rms          rms(c)
DAV:   1    -0.412772664885E+03   -0.41277E+03   -0.65393E+00  6368   0.150E+01    0.302E+00
DAV:   2    -0.412692901789E+03    0.79763E-01   -0.60384E-01  7296   0.740E+00    0.264E+00
DAV:   3    -0.412678449006E+03    0.14453E-01   -0.11961E-01  7136   0.185E+00    0.152E+00
DAV:   4    -0.412675794300E+03    0.26547E-02   -0.33551E-02  7360   0.116E+00    0.761E-01
DAV:   5    -0.412677673311E+03   -0.18790E-02   -0.10687E-02  7424   0.468E-01    0.320E-01
DAV:   6    -0.412677940762E+03   -0.26745E-03   -0.17549E-03  7416   0.312E-01    0.214E-01
DAV:   7    -0.412677974815E+03   -0.34052E-04   -0.34943E-04  7344   0.105E-01    0.101E-01
DAV:   8    -0.412677975251E+03   -0.43652E-06   -0.10162E-04  5976   0.747E-02    0.218E-02
DAV:   9    -0.412677981488E+03   -0.62374E-05   -0.18193E-05  3824   0.436E-02
   1 F= -.41267798E+03 E0= -.41267798E+03  d E =-.417475E-21

LiLa2YGeSe7, as DFT relaxed it:
P21; a 10.489, b 6.115, c 10.521, α 90.0, β 118.9, γ 90.0
Li 2a 0.001 0.274 0.000
La 2a 0.361 0.503 0.219
La 2a 0.136 0.006 0.359
Y 2a 0.222 0.993 0.864
Ge 2a 0.334 0.417 0.673
Se 2a 0.152 0.545 0.903
Se 2a 0.251 0.033 0.147
Se 2a 0.911 0.029 0.754
Se 2a 0.101 0.256 0.589
Se 2a 0.528 0.763 0.092
Se 2a 0.575 0.773 0.477
Se 2a 0.673 0.297 0.329
Li has 6 Se at 2.67–2.82 Å; La has 8 Se at 2.96–3.40 Å; Y has 7 Se at 2.84–3.26 Å; Ge has 4 Se at 2.33–2.38 Å.

The relaxation of LiLa2YGeSe7 on the coarser k-mesh, printed by the script:
step   energy/eV  volume/Å³  force/(eV/Å)  pressure/GPa  cycles
   1  -431.98845    580.131        0.0757          1.31      21
   2  -432.03231     591.81        0.0786         0.323      26
   3  -432.03783    593.019        0.0123        -0.078      19
   4  -432.03791    590.998        0.0186          0.12      17

VASP's OSZICAR for LiLa2YGeSe7, on the final 4×3×3 k-mesh:
       N       E                     dE             d eps       ncg     rms          rms(c)
DAV:   1    -0.432186497766E+03   -0.43219E+03   -0.77429E+00  6512   0.211E+01    0.335E+00
DAV:   2    -0.432085406334E+03    0.10109E+00   -0.97344E-01  7328   0.111E+01    0.333E+00
DAV:   3    -0.432073181853E+03    0.12224E-01   -0.22964E-01  7224   0.418E+00    0.263E+00
DAV:   4    -0.432063338155E+03    0.98437E-02   -0.94050E-02  7296   0.276E+00    0.814E-01
DAV:   5    -0.432067092422E+03   -0.37543E-02   -0.47314E-02  7384   0.165E+00    0.594E-01
DAV:   6    -0.432067716132E+03   -0.62371E-03   -0.94844E-03  7320   0.104E+00    0.504E-01
DAV:   7    -0.432067892666E+03   -0.17653E-03   -0.20527E-03  7400   0.399E-01    0.342E-01
DAV:   8    -0.432067816632E+03    0.76035E-04   -0.64777E-04  7400   0.254E-01    0.251E-01
DAV:   9    -0.432067872912E+03   -0.56280E-04   -0.93020E-04  7400   0.245E-01    0.885E-02
DAV:  10    -0.432067864984E+03    0.79276E-05   -0.29419E-04  7216   0.169E-01    0.793E-02
DAV:  11    -0.432067865562E+03   -0.57755E-06   -0.34733E-05  4264   0.655E-02
   1 F= -.43206787E+03 E0= -.43206787E+03  d E =-.906384E-26

Li2Ge2Se5, as DFT relaxed it:
Pm; a 3.735, b 18.686, c 6.042, α 90.0, β 90.0, γ 90.0
Li 2c 0.444 0.819 0.038
Li 2c 0.443 0.877 0.539
Ge 1b 0.938 0.500 0.485
Ge 1a 0.942 0.000 0.033
Ge 2c 0.941 0.699 0.510
Se 1b 0.438 0.500 0.235
Se 2c 0.939 0.597 0.740
Se 2c 0.441 0.699 0.254
Se 2c 0.943 0.797 0.744
Se 2c 0.943 0.896 0.240
Se 1a 0.442 0.000 0.770
Li has 5 Se at 2.59–2.70 Å; Ge has 4 Se at 2.31–2.45 Å.

The relaxation of Li2Ge2Se5 on the coarser k-mesh, printed by the script:
step   energy/eV  volume/Å³  force/(eV/Å)  pressure/GPa  cycles
   1  -223.96328    413.806        0.1642         1.108       8
   2   -223.9798    422.129        0.1652         0.483      12
   3  -223.99283    421.885         0.025         0.014      14
   4  -223.99289    421.724         0.016        -0.009      13

VASP's OSZICAR for Li2Ge2Se5, on the final 6×4×2 k-mesh:
       N       E                     dE             d eps       ncg     rms          rms(c)
DAV:   1    -0.224052666000E+03   -0.22405E+03   -0.29251E+00  6368   0.127E+01    0.254E+00
DAV:   2    -0.224042464970E+03    0.10201E-01   -0.25717E-01  6984   0.405E+00    0.144E+00
DAV:   3    -0.224043711203E+03   -0.12462E-02   -0.45116E-02  7632   0.194E+00    0.493E-01
DAV:   4    -0.224047133494E+03   -0.34223E-02   -0.18948E-02  7824   0.737E-01    0.188E-01
DAV:   5    -0.224047065160E+03    0.68334E-04   -0.17537E-03  7176   0.289E-01    0.598E-02
DAV:   6    -0.224047175125E+03   -0.10996E-03   -0.76920E-04  6720   0.175E-01    0.278E-02
DAV:   7    -0.224047210042E+03   -0.34918E-04   -0.74240E-05  7368   0.677E-02    0.155E-02
DAV:   8    -0.224047210108E+03   -0.65351E-07   -0.57083E-06  3344   0.290E-02
   1 F= -.22404721E+03 E0= -.22404721E+03  d E =-.220911E-32

Y2Se3, as DFT relaxed it:
Pnma; a 11.094, b 4.016, c 10.951, α 90.0, β 90.0, γ 90.0
Y 4c 0.807 0.250 0.997
Y 4c 0.487 0.250 0.187
Se 4c 0.726 0.250 0.304
Se 4c 0.381 0.250 0.944
Se 4c 0.046 0.250 0.874
Y has 7 or 8 Se at 2.87–3.48 Å.

The relaxation of Y2Se3 on the coarser k-mesh, printed by the script:
step   energy/eV  volume/Å³  force/(eV/Å)  pressure/GPa  cycles
   1  -374.28335    493.066         0.058         -0.72      10
   2  -374.28537    483.267        0.0547          0.72      10
   3  -374.29932    487.902        0.0086         0.013      12

VASP's OSZICAR for Y2Se3, on the final 6×2×2 k-mesh:
       N       E                     dE             d eps       ncg     rms          rms(c)
DAV:   1    -0.374463615748E+03   -0.37446E+03   -0.56407E+00  3736   0.764E+00    0.202E+00
DAV:   2    -0.374329431384E+03    0.13418E+00   -0.43791E-01  4488   0.163E+00    0.126E+00
DAV:   3    -0.374321600805E+03    0.78306E-02   -0.76254E-02  4480   0.615E-01    0.171E+00
DAV:   4    -0.374323118336E+03   -0.15175E-02   -0.25412E-03  4920   0.122E-01    0.138E+00
DAV:   5    -0.374322895322E+03    0.22301E-03   -0.18705E-02  4464   0.387E-01    0.686E-01
DAV:   6    -0.374322733888E+03    0.16143E-03   -0.12302E-03  4280   0.952E-02    0.195E-01
DAV:   7    -0.374322733037E+03    0.85091E-06   -0.10940E-04  4528   0.245E-02    0.125E-01
DAV:   8    -0.374322736969E+03   -0.39325E-05   -0.22923E-05  3568   0.125E-02
   1 F= -.37432274E+03 E0= -.37432274E+03  d E =-.124270E-12

YCl3, as DFT relaxed it:
C2/m; a 6.852, b 11.824, c 6.335, α 90.0, β 111.0, γ 90.0
Y 4g 0.500 0.334 0.000
Cl 8j 0.759 0.822 0.245
Cl 4i 0.779 0.000 0.748
Y has 6 Cl at 2.64 Å.

The relaxation of YCl3 on the coarser k-mesh, printed by the script:
step  energy/eV  volume/Å³  force/(eV/Å)  pressure/GPa  cycles
   1  -95.82593    258.502        0.0149         -0.49       9
   2  -95.84462    253.349        0.0144        -0.375      11
   3  -95.86557    245.232        0.0102        -0.163      10
   4  -95.86968    237.149        0.0112         0.137      10
   5   -95.8707    239.597        0.0023         0.062      10

VASP's OSZICAR for YCl3, on the final 4×4×4 k-mesh:
       N       E                     dE             d eps       ncg     rms          rms(c)
DAV:   1    -0.958827464960E+02   -0.95883E+02   -0.14007E+00  2320   0.756E+00    0.211E+00
DAV:   2    -0.958731001837E+02    0.96463E-02   -0.54149E-02  2872   0.102E+00    0.131E+00
DAV:   3    -0.958707735300E+02    0.23267E-02   -0.12164E-02  2640   0.600E-01    0.718E-01
DAV:   4    -0.958707992969E+02   -0.25767E-04   -0.12368E-03  2928   0.168E-01    0.488E-01
DAV:   5    -0.958707869644E+02    0.12333E-04   -0.45976E-04  2904   0.974E-02    0.134E-01
DAV:   6    -0.958707669061E+02    0.20058E-04   -0.91832E-05  2880   0.459E-02    0.370E-02
DAV:   7    -0.958707708006E+02   -0.38944E-05   -0.97337E-06  2728   0.138E-02    0.122E-02
DAV:   8    -0.958707718777E+02   -0.10772E-05   -0.75692E-07  1712   0.435E-03
   1 F= -.95870772E+02 E0= -.95870772E+02  d E =-.125938E-15

Li2GeSe3, as DFT relaxed it:
Cc; a 12.366, b 7.050, c 7.454, α 90.0, β 120.8, γ 90.0
Li 4a 0.563 0.060 0.681
Li 4a 0.886 0.087 0.608
Ge 4a 0.741 0.576 0.651
Se 4a 0.608 0.434 0.769
Se 4a 0.922 0.397 0.786
Se 4a 0.761 0.897 0.723
Li has 4 Se at 2.47–2.71 Å; Ge has 4 Se at 2.30–2.46 Å.

The relaxation of Li2GeSe3 on the coarser k-mesh, printed by the script:
step   energy/eV  volume/Å³  force/(eV/Å)  pressure/GPa  cycles
   1  -138.78043    284.046        0.0769        -0.496      12
   2  -138.79012    278.401        0.0705         0.119      12
   3  -138.80538    279.275        0.0463        -0.147      11
   4  -138.80686    278.999        0.0074        -0.042      15

VASP's OSZICAR for Li2GeSe3, on the final 4×5×4 k-mesh:
       N       E                     dE             d eps       ncg     rms          rms(c)
DAV:   1    -0.138812432646E+03   -0.13881E+03   -0.20386E+00  6720   0.144E+01    0.263E+00
DAV:   2    -0.138804287971E+03    0.81447E-02   -0.18190E-01  6896   0.571E+00    0.145E+00
DAV:   3    -0.138807236116E+03   -0.29481E-02   -0.32556E-02  8328   0.184E+00    0.537E-01
DAV:   4    -0.138809219848E+03   -0.19837E-02   -0.48873E-03  7312   0.407E-01    0.218E-01
DAV:   5    -0.138809392392E+03   -0.17254E-03   -0.47280E-04  7816   0.208E-01    0.992E-02
DAV:   6    -0.138809484540E+03   -0.92147E-04   -0.25306E-04  6304   0.710E-02    0.445E-02
DAV:   7    -0.138809505180E+03   -0.20641E-04   -0.35086E-05  6456   0.454E-02    0.164E-02
DAV:   8    -0.138809507375E+03   -0.21942E-05   -0.15340E-05  5040   0.212E-02
   1 F= -.13880951E+03 E0= -.13880951E+03  d E =-.206651E-30

The lowest states of the two searches for Y2Ge2Se7, in the potential:
group  atoms  Å³/atom  meV/atom
P2/m      44    25.39       0.0
P2/m      44    25.60       0.3
P2/m      44    25.61       0.3
Pm        44    25.53       0.3
Pm        44    25.51       0.3
Pm        44    25.61       3.4
Cm        44    26.51       5.8
Cm        44    26.84       9.0
Cm        44    26.07       9.7
Cm        44    26.61      11.9
Pm        44    26.03      11.9
P1        44    25.56      20.0

The lowest of them:
P2; a 13.885, b 3.833, c 21.066, α 90.0, β 94.8, γ 90.0
Y 2e 0.242 0.501 0.421
Y 2e 0.763 0.000 0.076
Y 2e 0.695 0.501 0.383
Y 2e 0.226 0.999 0.120
Ge 2e 0.990 0.499 0.145
Ge 2e 0.936 0.001 0.406
Ge 2e 0.460 0.499 0.097
Ge 2e 0.454 0.001 0.353
Se 2e 0.114 0.501 0.534
Se 2e 0.007 0.000 0.926
Se 2e 0.374 0.500 0.877
Se 2e 0.907 0.001 0.624
Se 2e 0.315 0.001 0.514
Se 2e 0.810 0.500 0.982
Se 2e 0.182 0.001 0.678
Se 2e 0.833 0.500 0.175
Se 2e 0.525 0.501 0.576
Se 2e 0.605 0.000 0.963
Se 2e 0.864 0.500 0.795
Se 2e 0.412 0.001 0.705
Se 2e 0.710 0.001 0.678
Se 2e 0.365 0.499 0.182
Y has 8 Se at 2.87–3.30 Å; Ge has 4 Se at 2.30–2.44 Å.

The lowest states of the two searches for Y4Ge3Se12, in the potential:
group  atoms  Å³/atom  meV/atom
P1        19    27.32       0.0
P1        19    26.24       3.0
P1        19    30.96      12.0
P1        19    26.13      12.9
P1        19    26.88      16.8
P1        19    26.86      17.3
P1        19    26.02      18.3
P1        19    30.55      20.4
P1        38    27.27      21.8
P1        19    24.84      21.9
P1        19    25.69      22.5
P1        19    27.06      23.4

The lowest of them:
P1; a 7.308, b 7.793, c 9.871, α 106.5, β 104.8, γ 90.6
Y 0.981 0.742 0.262
Y 0.929 0.649 0.664
Y 0.440 0.039 0.523
Y 0.984 0.158 0.748
Ge 0.351 0.605 0.079
Ge 0.968 0.251 0.399
Ge 0.663 0.412 0.924
Se 0.782 0.484 0.356
Se 0.942 0.322 0.043
Se 0.166 0.088 0.270
Se 0.086 0.733 0.974
Se 0.667 0.373 0.678
Se 0.363 0.659 0.327
Se 0.168 0.871 0.603
Se 0.697 0.911 0.733
Se 0.184 0.370 0.634
Se 0.751 0.018 0.391
Se 0.624 0.722 0.028
Se 0.389 0.292 0.974
Y has 6 to 8 Se at 2.72–3.33 Å (uncounted ones from 3.35); Ge has 4 Se at 2.30–2.42 Å.

The lowest states of the two searches for Y2Ge4Se11, in the potential:
group  atoms  Å³/atom  meV/atom
Cm        34    27.33       0.0
Cm        34    27.31       0.9
P1        34    28.10       5.0
Pm        34    28.26       5.8
P1        34    28.35       7.5
Cm        34    27.43       7.8
Cm        17    28.26      22.8
Cm        17    26.79      34.1
P1        17    29.42      35.8
P1        17    30.10      36.8
P1        34    29.45      44.3
Pm        17    27.73      47.5

The lowest of them:
P1; a 3.731, b 12.899, c 20.056, α 77.1, β 84.7, γ 81.7
Y 0.771 0.743 0.608
Y 0.620 0.768 0.887
Y 0.189 0.446 0.070
Y 0.199 0.068 0.429
Ge 0.105 0.986 0.699
Ge 0.293 0.509 0.800
Ge 0.949 0.037 0.961
Ge 0.438 0.483 0.535
Ge 0.557 0.637 0.142
Ge 0.831 0.880 0.352
Ge 0.585 0.319 0.406
Ge 0.802 0.196 0.094
Se 0.186 0.925 0.596
Se 0.204 0.591 0.896
Se 0.147 0.822 0.779
Se 0.305 0.598 0.684
Se 0.036 0.851 0.971
Se 0.352 0.671 0.519
Se 0.898 0.019 0.082
Se 0.429 0.134 0.904
Se 0.846 0.388 0.813
Se 0.544 0.101 0.706
Se 0.958 0.386 0.591
Se 0.623 0.621 0.026
Se 0.766 0.893 0.468
Se 0.630 0.452 0.182
Se 0.756 0.066 0.315
Se 0.608 0.178 0.500
Se 0.779 0.337 0.999
Se 0.491 0.497 0.414
Se 0.135 0.289 0.335
Se 0.395 0.788 0.316
Se 0.993 0.731 0.176
Se 0.252 0.224 0.165
Y has 7 or 8 Se at 2.83–3.46 Å; Ge has 4 Se at 2.31–2.42 Å.

The lowest states of the two searches for La2Ge2Se7, in the potential:
group  atoms  Å³/atom  meV/atom
P-1       22    26.83       0.0
P1        22    26.91       1.2
P1        11    27.51       2.8
P-1       22    27.13       4.2
P-1       22    27.13       4.2
P1        22    27.09       5.5
C2/m      22    27.04       6.0
C2/m      22    27.29       6.9
P21       22    27.06       6.9
P-1       22    27.11      10.6
P21       22    27.28      10.6
P1        22    26.83      11.2

The lowest of them:
P-1; a 7.563, b 7.850, c 10.407, α 85.3, β 83.8, γ 74.2
La 2i 0.243 0.761 0.598
La 2i 0.679 0.712 0.067
Ge 2i 0.745 0.190 0.083
Ge 2i 0.178 0.327 0.505
Se 2i 0.527 0.608 0.829
Se 2i 0.113 0.595 0.365
Se 2i 0.200 0.054 0.767
Se 2i 0.809 0.919 0.605
Se 2i 0.583 0.649 0.381
Se 2i 0.287 0.926 0.107
Se 2i 0.952 0.353 0.124
La has 8 Se at 2.93–3.35 Å; Ge has 4 Se at 2.30–2.42 Å.

The lowest states of the two searches for LaY3Ge6Se18, in the potential:
group  atoms  Å³/atom  meV/atom
P1        28    25.90       0.0
P-1       56    25.73       2.0
P-1       56    25.83       2.6
P-1       56    25.91       2.9
P-1       56    25.79       3.6
P-1       56    25.78       4.0
P1        28    25.97       4.1
P1        28    25.97       4.1
P1        56    25.91       4.8
P1        56    26.04       5.2
P1        56    25.96       5.4
P1        56    25.95       5.8

The lowest of them:
P1; a 7.214, b 9.150, c 11.688, α 100.6, β 104.9, γ 95.1
La 0.047 0.659 0.211
Y 0.044 0.362 0.869
Y 0.137 0.756 0.754
Y 0.911 0.176 0.257
Ge 0.457 0.398 0.215
Ge 0.214 0.024 0.100
Ge 0.762 0.885 0.717
Ge 0.606 0.567 0.821
Ge 0.784 0.894 0.427
Ge 0.208 0.073 0.600
Se 0.561 0.823 0.850
Se 0.252 0.415 0.343
Se 0.497 0.178 0.571
Se 0.967 0.167 0.028
Se 0.274 0.470 0.723
Se 0.711 0.861 0.220
Se 0.333 0.546 0.079
Se 0.082 0.787 0.981
Se 0.789 0.466 0.323
Se 0.752 0.468 0.987
Se 0.556 0.788 0.507
Se 0.218 0.088 0.801
Se 0.915 0.160 0.507
Se 0.817 0.516 0.697
Se 0.232 0.997 0.295
Se 0.094 0.806 0.505
Se 0.505 0.164 0.097
Se 0.681 0.145 0.759
La has 8 Se at 3.02–3.36 Å; Y has 6 or 7 Se at 2.75–3.02 Å; Ge has 3 or 4 Se at 2.30–2.49 Å; Se–Se contacts of 2.35 Å.

The lowest states of the two searches for YGeSe3Cl, in the potential:
group  atoms  Å³/atom  meV/atom
Pnma      24    25.27       0.0
Pnma      24    25.27       0.0
Pmc21     24    25.15      17.5
Pmc21     24    25.15      17.5
Cmc21     12    26.51      20.5
Cmc21     12    26.51      20.5
Pmn21     12    27.15      23.6
Pmn21     12    27.15      23.6
Cm         6    26.96      24.3
Cm         6    26.98      24.3
P1        12    27.39      25.6
Pc        12    27.40      25.6

The lowest of them:
Pnma; a 11.909, b 3.784, c 13.460, α 90.0, β 90.0, γ 90.0
Y 4c 0.671 0.750 0.095
Ge 4c 0.612 0.750 0.748
Se 4c 0.436 0.750 0.356
Se 4c 0.305 0.750 0.743
Se 4c 0.022 0.750 0.597
Cl 4c 0.737 0.750 0.485
Y has 8 Se/Cl at 2.64–3.23 Å; Ge has 4 Se at 2.31–2.42 Å.

The lowest states of the two searches for Y3Ge2Se8Cl, in the potential:
group  atoms  Å³/atom  meV/atom
P21/c     56    25.42       0.0
P21/c     56    25.39       0.9
C2/c      28    24.78       2.3
C2/c      28    24.78       2.3
P-1       56    25.41       5.9
P-1       56    25.41       5.9
P-1       56    25.42       6.0
P-1       56    25.42       6.0
P-1       56    25.29       6.2
P-1       56    25.29       6.2
P-1       28    25.28       8.1
C2/c      28    25.18       8.2

The lowest of them:
P21/c; a 11.471, b 7.385, c 20.013, α 90.0, β 122.9, γ 90.0
Y 4e 0.227 0.014 0.514
Y 4e 0.965 0.119 0.799
Y 4e 0.484 0.387 0.670
Ge 4e 0.605 0.942 0.641
Ge 4e 0.869 0.571 0.831
Se 4e 0.968 0.298 0.602
Se 4e 0.048 0.829 0.578
Se 4e 0.316 0.566 0.732
Se 4e 0.650 0.586 0.813
Se 4e 0.434 0.719 0.588
Se 4e 0.180 0.412 0.851
Se 4e 0.513 0.679 0.946
Se 4e 0.187 0.947 0.792
Cl 4e 0.775 0.883 0.962
Y has 7 or 8 Se/Cl at 2.70–3.26 Å; Ge has 4 Se at 2.32–2.39 Å.

The lowest states of the two searches for LiLa2YGeSe7, in the potential:
group  atoms  Å³/atom  meV/atom
P21       24    24.17       0.0
P21       24    24.17       0.0
P1        24    24.18       0.5
P1        24    24.18       0.5
P1        24    24.18       3.7
P1        24    24.18       3.7
Cm        24    24.94      40.4
Cm        24    24.94      40.4
P1        24    25.01      40.4
P1        24    25.03      40.7
P1        24    25.03      40.7
P1        24    24.91      41.2

The lowest of them:
P21; a 10.434, b 6.067, c 10.470, α 90.0, β 118.9, γ 90.0
Li 2a 0.001 0.768 0.000
La 2a 0.360 0.004 0.220
La 2a 0.135 0.507 0.358
Y 2a 0.223 0.497 0.866
Ge 2a 0.334 0.920 0.674
Se 2a 0.154 0.041 0.904
Se 2a 0.254 0.529 0.149
Se 2a 0.912 0.525 0.752
Se 2a 0.102 0.757 0.590
Se 2a 0.527 0.265 0.091
Se 2a 0.576 0.275 0.477
Se 2a 0.673 0.802 0.328
Li has 6 Se at 2.67–2.83 Å; La has 8 Se at 2.95–3.34 Å; Y has 7 Se at 2.83–3.22 Å; Ge has 4 Se at 2.31–2.37 Å.

The lowest states of the two searches for LiLaY2GeSe7, in the potential:
group  atoms  Å³/atom  meV/atom
P21       24    23.39       0.0
P21       24    23.39       0.0
P1        24    23.37       1.5
P1        24    23.38       1.5
P1        24    23.36       4.9
P1        24    23.36       4.9
P1        24    24.22      34.6
P1        24    24.21      34.6
P1        48    24.18      34.7
P1        24    24.20      35.9
P1        24    24.20      35.9
P1        24    24.24      38.3

The lowest of them:
P21; a 10.116, b 6.131, c 10.339, α 90.0, β 118.9, γ 90.0
Li 2a 0.498 0.824 0.498
La 2a 0.287 0.599 0.138
Y 2a 0.647 0.108 0.288
Y 2a 0.859 0.608 0.639
Ge 2a 0.833 0.684 0.175
Se 2a 0.749 0.053 0.596
Se 2a 0.612 0.547 0.358
Se 2a 0.651 0.568 0.755
Se 2a 0.015 0.343 0.916
Se 2a 0.928 0.848 0.409
Se 2a 0.589 0.834 0.035
Se 2a 0.839 0.305 0.176
Li has 6 Se at 2.64–2.82 Å; La has 8 Se at 2.97–3.40 Å; Y has 7 Se at 2.80–3.33 Å; Ge has 4 Se at 2.33–2.37 Å.

The lowest states of the two searches for La3GeSe6Cl, in the potential:
group  atoms  Å³/atom  meV/atom
P21       22    26.05       0.0
P21       22    26.06       0.0
P21       22    26.72       2.0
P21       22    26.72       2.0
Pc        44    26.13       4.2
P1        22    26.73       6.1
P1        22    26.74       6.1
Pc        44    26.12       7.7
Pc        44    26.12       7.8
P1        44    26.29       9.2
P1        44    26.32       9.5
P1        22    26.80       9.7

The lowest of them:
P21; a 9.765, b 6.078, c 10.251, α 90.0, β 109.6, γ 90.0
La 2a 0.387 0.213 0.625
La 2a 0.306 0.245 0.103
La 2a 0.874 0.241 0.663
Ge 2a 0.817 0.317 0.188
Se 2a 0.811 0.937 0.199
Se 2a 0.414 0.980 0.902
Se 2a 0.035 0.984 0.927
Se 2a 0.091 0.971 0.587
Se 2a 0.423 0.703 0.574
Se 2a 0.321 0.731 0.176
Cl 2a 0.803 0.714 0.663
La has 8 or 9 Se/Cl at 2.89–3.55 Å; Ge has 4 Se at 2.31–2.38 Å.

The lowest states of the two searches for Li2Ge2Se5, in the potential:
group  atoms  Å³/atom  meV/atom
Pm        18    22.99       0.0
Cmc21     18    24.24       3.6
Cmc21     18    24.25       3.6
P21       18    23.79       6.5
P21       18    23.79       6.5
Cm        18    24.84      14.8
P1        18    24.72      16.9
P1        18    23.88      17.3
P1        18    23.88      17.3
P1        18    23.19      18.1
P1        18    23.41      18.2
P-1       18    24.65      19.7

The lowest of them:
Pm; a 3.699, b 18.567, c 6.026, α 90.0, β 90.0, γ 90.0
Li 2c 0.557 0.182 0.037
Li 2c 0.557 0.122 0.538
Ge 1b 0.062 0.500 0.487
Ge 1a 0.057 0.000 0.033
Ge 2c 0.059 0.301 0.510
Se 1b 0.562 0.500 0.237
Se 2c 0.062 0.403 0.742
Se 2c 0.559 0.303 0.255
Se 2c 0.057 0.203 0.742
Se 2c 0.057 0.104 0.239
Se 1a 0.557 0.000 0.771
Li has 5 Se at 2.59–2.68 Å; Ge has 4 Se at 2.30–2.43 Å.
